# A shear to the peak of the stress for F1-1: Cs6KTlZn6Au4Cl24

Its self-consistent runs. A gap that is reported also takes in k-points off these meshes
| Program | Functional | Cutoff (eV) | Cell | Å³/atom | k-points | Energy (eV) | Band edges on its mesh (eV) | Pressure (GPa) | Largest force (eV/Å) |
| --- | --- | --- | --- | --- | --- | --- | --- | --- | --- |
| Our DFT code | r2scan+rvv10 | 500 | Cs6K1Tl1Zn6Au4Cl24 | 29.897 | 10 | −145739.36048 | 2.9064 6.4495 | −0.003 | 0.0017 |
| Our DFT code | r2scan+rvv10 | 500 | Cs6K1Tl1Zn6Au4Cl24 | 30.196 | 10 | −145739.35098 | 2.8198 6.3614 | −0.129 | 0.0023 |
| Our DFT code | r2scan+rvv10 | 500 | Cs6K1Tl1Zn6Au4Cl24 | 30.196 | 10 | −145739.35325 | 2.8104 6.3574 | −0.124 | 0.0015 |
| Our DFT code | r2scan+rvv10 | 500 | Cs6K1Tl1Zn6Au4Cl24 | 30.196 | 10 | −145739.35338 | 2.8134 6.3684 | −0.128 | 0.0015 |
| Our DFT code | r2scan+rvv10 | 500 | Cs6K1Tl1Zn6Au4Cl24 | 29.897 | 10 | −145739.35722 | 2.9059 6.4499 | −0.011 | 0.0026 |
| Our DFT code | r2scan+rvv10 | 500 | Cs6K1Tl1Zn6Au4Cl24 | 29.897 | 10 | −145739.36014 | 2.9092 6.4487 | −0.011 | 0.0008 |
| Our DFT code | r2scan+rvv10 | 500 | Cs6K1Tl1Zn6Au4Cl24 | 29.896 | 10 | −145739.36156 | 2.9080 6.4470 | 0.000 | 0.0010 |
| Our DFT code | r2scan+rvv10 | 500 | Cs6K1Tl1Zn6Au4Cl24 | 29.890 | 10 | −145739.31301 | 2.9166 6.4346 | 0.026 | 0.0017 |
| Our DFT code | r2scan+rvv10 | 500 | Cs6K1Tl1Zn6Au4Cl24 | 29.948 | 10 | −145739.31659 | 2.8997 6.4241 | −0.007 | 0.0014 |
| Our DFT code | r2scan+rvv10 | 500 | Cs6K1Tl1Zn6Au4Cl24 | 29.936 | 10 | −145739.31660 | 2.9037 6.4273 | 0.000 | 0.0025 |
| Our DFT code | r2scan+rvv10 | 500 | Cs6K1Tl1Zn6Au4Cl24 | 29.990 | 10 | −145739.16385 | 2.9313 6.3913 | 0.024 | 0.0026 |
| Our DFT code | r2scan+rvv10 | 500 | Cs6K1Tl1Zn6Au4Cl24 | 30.025 | 10 | −145739.16757 | 2.9072 6.3858 | 0.001 | 0.0017 |
| Our DFT code | r2scan+rvv10 | 500 | Cs6K1Tl1Zn6Au4Cl24 | 30.111 | 10 | −145738.92973 | 2.9325 6.3595 | 0.018 | 0.0010 |
| Our DFT code | r2scan+rvv10 | 500 | Cs6K1Tl1Zn6Au4Cl24 | 30.141 | 10 | −145738.93679 | 2.9061 6.3553 | −0.006 | 0.0016 |
| Our DFT code | r2scan+rvv10 | 500 | Cs6K1Tl1Zn6Au4Cl24 | 30.135 | 10 | −145738.93726 | 2.9094 6.3561 | −0.006 | 0.0019 |
| Our DFT code | r2scan+rvv10 | 500 | Cs6K1Tl1Zn6Au4Cl24 | 30.121 | 10 | −145738.93718 | 2.9148 6.3601 | 0.001 | 0.0022 |
| Our DFT code | r2scan+rvv10 | 500 | Cs6K1Tl1Zn6Au4Cl24 | 30.213 | 10 | −145738.64169 | 2.9450 6.3435 | 0.022 | 0.0020 |
| Our DFT code | r2scan+rvv10 | 500 | Cs6K1Tl1Zn6Au4Cl24 | 30.253 | 10 | −145738.64283 | 2.9310 6.3347 | 0.005 | 0.0015 |
| Our DFT code | r2scan+rvv10 | 500 | Cs6K1Tl1Zn6Au4Cl24 | 30.266 | 10 | −145738.64344 | 2.9255 6.3321 | −0.001 | 0.0012 |
| Our DFT code | r2scan+rvv10 | 500 | Cs6K1Tl1Zn6Au4Cl24 | 30.408 | 10 | −145738.30022 | 2.9281 6.2894 | 0.009 | 0.0016 |
| Our DFT code | r2scan+rvv10 | 500 | Cs6K1Tl1Zn6Au4Cl24 | 30.440 | 10 | −145738.30950 | 2.9140 6.2825 | −0.029 | 0.0016 |
| Our DFT code | r2scan+rvv10 | 500 | Cs6K1Tl1Zn6Au4Cl24 | 30.365 | 10 | −145738.31238 | 2.9381 6.3040 | −0.008 | 0.0019 |
| Our DFT code | r2scan+rvv10 | 500 | Cs6K1Tl1Zn6Au4Cl24 | 30.326 | 10 | −145738.31473 | 2.9503 6.3156 | −0.002 | 0.0019 |
| Our DFT code | r2scan+rvv10 | 500 | Cs6K1Tl1Zn6Au4Cl24 | 30.373 | 10 | −145737.98449 | 3.0128 6.2361 | −0.025 | 0.0022 |
| Our DFT code | r2scan+rvv10 | 500 | Cs6K1Tl1Zn6Au4Cl24 | 30.568 | 10 | −145737.99261 | 2.9428 6.2351 | 0.025 | 0.0016 |
| Our DFT code | r2scan+rvv10 | 500 | Cs6K1Tl1Zn6Au4Cl24 | 30.960 | 10 | −145737.99383 | 2.7794 6.2045 | −0.030 | 0.0022 |
| Our DFT code | r2scan+rvv10 | 500 | Cs6K1Tl1Zn6Au4Cl24 | 30.799 | 10 | −145738.02312 | 2.8288 6.2489 | −0.002 | 0.0021 |
| Our DFT code | r2scan+rvv10 | 500 | Cs6K1Tl1Zn6Au4Cl24 | 30.637 | 10 | −145738.03885 | 2.8889 6.2956 | 0.004 | 0.0012 |
| Our DFT code | r2scan+rvv10 | 500 | Cs6K1Tl1Zn6Au4Cl24 | 30.633 | 10 | −145738.03837 | 2.8922 6.2979 | 0.000 | 0.0025 |
| Our DFT code | r2scan+rvv10 | 500 | Cs6K1Tl1Zn6Au4Cl24 | 30.642 | 10 | −145738.03756 | 2.8913 6.2961 | −0.002 | 0.0022 |
| Our DFT code | r2scan+rvv10 | 500 | Cs6K1Tl1Zn6Au4Cl24 | 30.298 | 10 | −145738.48021 | 2.9380 6.3273 | 0.005 | 0.0014 |
| Our DFT code | r2scan+rvv10 | 500 | Cs6K1Tl1Zn6Au4Cl24 | 30.309 | 10 | −145738.48148 | 2.9329 6.3251 | −0.002 | 0.0019 |
| Our DFT code | r2scan+rvv10 | 500 | Cs6K1Tl1Zn6Au4Cl24 | 30.351 | 10 | −145738.13850 | 2.9689 6.2994 | −0.013 | 0.0020 |
| Our DFT code | r2scan+rvv10 | 500 | Cs6K1Tl1Zn6Au4Cl24 | 30.419 | 10 | −145738.12933 | 2.9533 6.2784 | −0.001 | 0.0020 |
| Our DFT code | r2scan+rvv10 | 500 | Cs6K1Tl1Zn6Au4Cl24 | 30.372 | 10 | −145738.22344 | 2.9523 6.2981 | −0.002 | 0.0017 |
| Our DFT code | r2scan+rvv10 | 500 | Cs6K1Tl1Zn6Au4Cl24 | 30.465 | 10 | −145738.03302 | 2.9525 6.2567 | −0.001 | 0.0024 |
| Our DFT code | r2scan+rvv10 | 500 | Cs6K1Tl1Zn6Au4Cl24 | 30.483 | 10 | −145738.02943 | 2.9460 6.2506 | 0.000 | 0.0020 |
